# A search for the first reaction for F1-1: Ba3Sr2PbSe6O18

Its self-consistent runs, the preliminary ones and those for corrections included. Energies and band edges depend on the cutoff and k-points, and different programs and functionals share no zero
| Program | Functional | Cutoff (eV) | Cell | Å³/atom | k-points | Energy (eV) | Pressure (GPa) | Largest force (eV/Å) |
| --- | --- | --- | --- | --- | --- | --- | --- | --- |
| VASP | r2scan+rvv10 (spin) | 500 | Ba2Se2O6 | 17.486 | 12 | −138.80840 |  | 0.0664 |
| VASP | r2scan+rvv10 | 600 | Ba2Se2O6 | 17.115 | 11 | −138.82769 | 0.032 | 0.0084 |
| VASP | r2scan+rvv10 | 600 | Ba2Se2O6 | 17.115 | 42 | −138.82790 | 0.006 | 0.0078 |
| VASP | r2scan+rvv10 (spin) | 500 | Pb2Se2O6 | 15.970 | 14 | −185.67066 |  | 0.1150 |
| VASP | r2scan+rvv10 | 600 | Pb2Se2O6 | 15.567 | 11 | −185.69575 | 0.042 | 0.0100 |
| VASP | r2scan+rvv10 | 600 | Pb2Se2O6 | 15.567 | 48 | −185.69539 | 0.017 | 0.0103 |
| VASP | r2scan+rvv10 (spin) | 500 | Sr2Se2O6 | 15.346 | 14 | −123.10687 |  | 0.1273 |
| VASP | r2scan+rvv10 | 600 | Sr2Se2O6 | 15.009 | 11 | −123.12702 | −0.009 | 0.0089 |
| VASP | r2scan+rvv10 | 600 | Sr2Se2O6 | 15.009 | 48 | −123.12686 | −0.021 | 0.0090 |
| VASP | r2scan+rvv10 | 600 | O1H2 | 650.000 | 1 | −15.06425 | −0.002 | 0.0013 |
| VASP | r2scan+rvv10 | 600 | O1H2 | 650.000 | 1 | −15.06427 | −0.002 | 0.0012 |
| VASP | r2scan+rvv10 (spin) | 500 | H24O12 | 7.553 | 6 | −189.25167 |  | 0.1471 |
| VASP | r2scan+rvv10 | 600 | H24O12 | 7.623 | 6 | −189.36414 | 0.038 | 0.0126 |
| VASP | r2scan+rvv10 | 600 | H24O12 | 7.623 | 16 | −189.36403 | −0.232 | 0.0126 |
| VASP | r2scan+rvv10 (spin) | 500 | H24O12 | 7.799 | 6 | −189.14530 |  | 0.1302 |
| VASP | r2scan+rvv10 | 600 | H24O12 | 7.701 | 6 | −189.29031 | 0.011 | 0.0062 |
| VASP | r2scan+rvv10 | 600 | H24O12 | 7.701 | 18 | −189.29003 | −0.193 | 0.0065 |
| VASP | r2scan+rvv10 (spin) | 500 | H8O4 | 6.227 | 12 | −63.04217 |  | 0.1829 |
| VASP | r2scan+rvv10 | 600 | H8O4 | 6.065 | 12 | −63.09342 | 0.128 | 0.0228 |
| VASP | r2scan+rvv10 | 600 | H8O4 | 6.065 | 40 | −63.09322 | −0.156 | 0.0229 |
| VASP | r2scan+rvv10 (spin) | 500 | Pb8Se8O24 | 16.128 | 5 | −742.68231 |  | 0.1738 |
| VASP | r2scan+rvv10 | 600 | Pb8Se8O24 | 15.611 | 4 | −742.81298 | 0.017 | 0.0265 |
| VASP | r2scan+rvv10 | 600 | Pb8Se8O24 | 15.611 | 14 | −742.81480 | −0.012 | 0.0277 |
